# Thermal expansion and heat capacity: In2Ni3Si3, polymorph S21

The nominal charges in In2Ni3Si3 are In +3, Ni +2 and Si -4.

Thermal expansion and heat capacity of polymorph S21, from harmonic phonons in the learned potential
| At 300 K | Value | Error bar | The bar covers |
| --- | --- | --- | --- |
| Volume expansion, first order (10⁻⁶/K) | 45.1 | ±7.2 | the two theories |
| Volume expansion, quasi-harmonic over volume (10⁻⁶/K) | 52.3 | ±7.3 | the two theories; the fit's range |
| Grüneisen parameter, αBV/Cv | 1.75 | ±0.28 | the two theories |
| Cp (J/(K mol of atoms)) | 23.22 | ±0.18 | the expansion's bar |
| Vibrational entropy (J/(K mol of atoms)) | 31.37 | not calculated | nothing |
| Static bulk modulus (GPa) | 96.3 | not calculated | nothing |
| Bulk modulus, quasi-harmonic over volume (GPa) | 81.7 | ±1.6 | the fit's range |
| Cp (J/(g K)) | 0.379 | ±0.003 | the expansion's bar |
| Debye temperature of the hot limit, from the mean square frequency (K) | 426 | not calculated | nothing |

Linear expansion of S21 at 300 K, to first order (10⁻⁶/K)
| Run | Along a | Along b | Along c | Least principal value | Middle | Greatest |
| --- | --- | --- | --- | --- | --- | --- |
| Main | 13.6 | 10.5 | 21.0 | 7.5 | 12.6 | 25.1 |

Against temperature
| T (K) | Volume expansion, first order (10⁻⁶/K) | Volume expansion, quasi-harmonic over volume (10⁻⁶/K) | Cp, first order (J/(g K)) | Bulk modulus, quasi-harmonic over volume (GPa) |
| --- | --- | --- | --- | --- |
| 100 | 30.6 | 33.6 | 0.224 | 90.7 |
| 200 | 41.6 | 46.5 | 0.338 | 86.3 |
| 300 | 45.1 | 52.3 | 0.379 | 81.7 |
| 400 | 46.5 | 56.5 | 0.398 | 77.0 |
| 600 | 47.6 | 64.2 | 0.417 | 67.4 |
| 900 | 48.1 | 79.8 | 0.434 | 52.2 |

Sources of the error bar on the first-order volume expansion of S21, added in quadrature
| Source | Arithmetic | Change (10⁻⁶/K) |
| --- | --- | --- |
| the two theories | 52.33 − 45.12 | 7.21 |

Limits and warnings
No bar covers anharmonicity beyond the quasi-harmonic level or the functional's error.
A repeat of S21 in a supercell of 1792 atoms had atoms that moved by 0.90 Å under one sign of the xy strain and 0.11 Å under the other, and so fell into another minimum, so it gives no value, and the results are sensitive to those settings.
With the force constants interpolated between the supercell's own wave vectors, S21 has imaginary modes down to 0.56i THz, which are left out of any sum that meets them. At q = (1/2, 1/2, 0) in the conventional cell's reciprocal axes, interpolation gives 0.56i THz, and a supercell that holds that wave vector gives 0.58i THz. So the structure may distort when cold, and values that hang on the lowest modes are unsure.
The potential has no spins, so magnetic order, its heat capacity and its coupling to the lattice are left out.
In S21 40% of the rms force at 600 K isn't harmonic, so its values at that temperature and above are rough.
No separate long-range electric term is added to the phonons, so the splitting of longitudinal from transverse optical modes is missing at Γ and rough near it.
Values above room temperature assume that the phase survives. The electrons' heat capacity is left out.

Wall time and hardware
The relaxation and the phonons at rest, under strain and at each volume, with their tests, in the learned potential, for S21 (64 atoms in the cell): 619 s on one H100 and 20 CPU cores, both shared with up to five other calculations.
